# Phonons of F1-1 in DFT: Ba3Sr2PbSe6O18

Calculated with VASP (r²SCAN+rVV10) and phonopy.

## The displacements

| Run | Atom | Displacement (Å) | Energy above the undisplaced cell (meV) | Restoring force over displacement (eV/Å²) | Electronic steps |
| --- | --- | --- | --- | --- | --- |
| 1 | O 1 | 0.0200 −0.0000 −0.0000 | 4.96 | 25.770 | 11 |
| 2 | O 1 | −0.0028 0.0198 −0.0000 | 2.55 | 13.079 | 11 |
| 3 | O 1 | −0.0008 −0.0060 0.0190 | 0.99 | 5.391 | 11 |
| 4 | O 2 | 0.0200 −0.0000 −0.0000 | 5.02 | 23.781 | 10 |
| 5 | O 2 | −0.0028 0.0198 −0.0000 | 2.47 | 12.132 | 11 |
| 6 | O 2 | −0.0008 −0.0060 0.0190 | 1.13 | 5.914 | 11 |
| 7 | O 3 | 0.0200 −0.0000 −0.0000 | 0.86 | 4.258 | 10 |
| 8 | O 3 | −0.0028 0.0198 −0.0000 | 4.85 | 24.211 | 10 |
| 9 | O 3 | −0.0008 −0.0060 0.0190 | 4.00 | 19.394 | 10 |
| 10 | O 4 | 0.0200 −0.0000 −0.0000 | 0.72 | 4.242 | 10 |
| 11 | O 4 | −0.0028 0.0198 −0.0000 | 4.34 | 21.583 | 11 |
| 12 | O 4 | −0.0008 −0.0060 0.0190 | 4.05 | 20.506 | 10 |
| 13 | O 5 | 0.0200 −0.0000 −0.0000 | 1.07 | 5.462 | 11 |
| 14 | O 5 | −0.0028 0.0198 −0.0000 | 1.37 | 7.253 | 11 |
| 15 | O 5 | −0.0008 −0.0060 0.0190 | 4.16 | 20.496 | 10 |
| 16 | O 6 | 0.0200 −0.0000 −0.0000 | 5.37 | 27.424 | 11 |
| 17 | O 6 | −0.0028 0.0198 −0.0000 | 2.19 | 11.116 | 10 |
| 18 | O 6 | −0.0008 −0.0060 0.0190 | 1.17 | 5.677 | 10 |
| 19 | O 7 | 0.0200 −0.0000 −0.0000 | 1.36 | 5.850 | 11 |
| 20 | O 7 | −0.0028 0.0198 −0.0000 | 1.50 | 7.754 | 11 |
| 21 | O 7 | −0.0008 −0.0060 0.0190 | 4.56 | 22.169 | 11 |
| 22 | O 8 | 0.0200 −0.0000 −0.0000 | 1.13 | 5.242 | 11 |
| 23 | O 8 | −0.0028 0.0198 −0.0000 | 1.44 | 7.499 | 10 |
| 24 | O 8 | −0.0008 −0.0060 0.0190 | 4.64 | 23.377 | 11 |
| 25 | O 9 | 0.0200 −0.0000 −0.0000 | 1.06 | 5.551 | 11 |
| 26 | O 9 | −0.0028 0.0198 −0.0000 | 1.53 | 7.874 | 10 |
| 27 | O 9 | −0.0008 −0.0060 0.0190 | 4.33 | 22.176 | 11 |
| 28 | O 10 | 0.0200 −0.0000 −0.0000 | 0.99 | 4.749 | 11 |
| 29 | O 10 | −0.0028 0.0198 −0.0000 | 4.39 | 22.249 | 10 |
| 30 | O 10 | −0.0008 −0.0060 0.0190 | 3.40 | 16.549 | 10 |
| 31 | O 11 | 0.0200 −0.0000 −0.0000 | 4.74 | 23.035 | 10 |
| 32 | O 11 | −0.0028 0.0198 −0.0000 | 2.43 | 12.000 | 10 |
| 33 | O 11 | −0.0008 −0.0060 0.0190 | 0.95 | 5.570 | 10 |
| 34 | O 12 | 0.0200 −0.0000 −0.0000 | 0.82 | 4.701 | 10 |
| 35 | O 12 | −0.0028 0.0198 −0.0000 | 4.17 | 20.613 | 11 |
| 36 | O 12 | −0.0008 −0.0060 0.0190 | 3.53 | 17.955 | 11 |
| 37 | O 13 | 0.0200 −0.0000 −0.0000 | 5.14 | 26.868 | 10 |
| 38 | O 13 | −0.0028 0.0198 −0.0000 | 2.53 | 13.058 | 11 |
| 39 | O 13 | −0.0008 −0.0060 0.0190 | 1.07 | 5.840 | 10 |
| 40 | O 14 | 0.0200 −0.0000 −0.0000 | 5.13 | 24.516 | 11 |
| 41 | O 14 | −0.0028 0.0198 −0.0000 | 2.41 | 11.694 | 11 |
| 42 | O 14 | −0.0008 −0.0060 0.0190 | 1.16 | 5.870 | 11 |
| 43 | O 15 | 0.0200 −0.0000 −0.0000 | 0.76 | 4.123 | 10 |
| 44 | O 15 | −0.0028 0.0198 −0.0000 | 4.61 | 22.658 | 11 |
| 45 | O 15 | −0.0008 −0.0060 0.0190 | 3.65 | 18.244 | 11 |
| 46 | O 16 | 0.0200 −0.0000 −0.0000 | 0.69 | 4.344 | 11 |
| 47 | O 16 | −0.0028 0.0198 −0.0000 | 4.16 | 20.516 | 11 |
| 48 | O 16 | −0.0008 −0.0060 0.0190 | 3.98 | 19.727 | 11 |
| 49 | O 17 | 0.0200 −0.0000 −0.0000 | 0.99 | 5.382 | 10 |
| 50 | O 17 | −0.0028 0.0198 −0.0000 | 1.70 | 8.846 | 10 |
| 51 | O 17 | −0.0008 −0.0060 0.0190 | 3.97 | 19.509 | 11 |
| 52 | O 18 | 0.0200 −0.0000 −0.0000 | 5.22 | 26.729 | 10 |
| 53 | O 18 | −0.0028 0.0198 −0.0000 | 2.39 | 11.892 | 11 |
| 54 | O 18 | −0.0008 −0.0060 0.0190 | 1.13 | 5.897 | 10 |
| 55 | O 19 | 0.0200 −0.0000 −0.0000 | 1.21 | 5.657 | 10 |
| 56 | O 19 | −0.0028 0.0198 −0.0000 | 1.57 | 7.723 | 11 |
| 57 | O 19 | −0.0008 −0.0060 0.0190 | 4.14 | 20.152 | 11 |
| 58 | O 20 | 0.0200 −0.0000 −0.0000 | 1.22 | 5.402 | 11 |
| 59 | O 20 | −0.0028 0.0198 −0.0000 | 1.51 | 7.760 | 10 |
| 60 | O 20 | −0.0008 −0.0060 0.0190 | 4.28 | 21.649 | 11 |
| 61 | O 21 | 0.0200 −0.0000 −0.0000 | 1.13 | 5.482 | 11 |
| 62 | O 21 | −0.0028 0.0198 −0.0000 | 1.38 | 6.847 | 11 |
| 63 | O 21 | −0.0008 −0.0060 0.0190 | 4.35 | 22.302 | 10 |
| 64 | O 22 | 0.0200 −0.0000 −0.0000 | 0.98 | 4.741 | 10 |
| 65 | O 22 | −0.0028 0.0198 −0.0000 | 4.44 | 22.124 | 11 |
| 66 | O 22 | −0.0008 −0.0060 0.0190 | 3.53 | 17.030 | 10 |
| 67 | O 23 | 0.0200 −0.0000 −0.0000 | 5.01 | 24.277 | 10 |
| 68 | O 23 | −0.0028 0.0198 −0.0000 | 2.70 | 13.202 | 10 |
| 69 | O 23 | −0.0008 −0.0060 0.0190 | 1.05 | 5.753 | 11 |
| 70 | O 24 | 0.0200 −0.0000 −0.0000 | 0.83 | 4.784 | 11 |
| 71 | O 24 | −0.0028 0.0198 −0.0000 | 4.19 | 20.480 | 10 |
| 72 | O 24 | −0.0008 −0.0060 0.0190 | 3.47 | 17.584 | 10 |
| 73 | O 25 | 0.0200 −0.0000 −0.0000 | 4.87 | 25.464 | 11 |
| 74 | O 25 | −0.0028 0.0198 −0.0000 | 2.27 | 11.903 | 11 |
| 75 | O 25 | −0.0008 −0.0060 0.0190 | 0.92 | 5.702 | 11 |
| 76 | O 26 | 0.0200 −0.0000 −0.0000 | 4.98 | 23.889 | 10 |
| 77 | O 26 | −0.0028 0.0198 −0.0000 | 2.32 | 11.430 | 10 |
| 78 | O 26 | −0.0008 −0.0060 0.0190 | 1.03 | 5.258 | 10 |
| 79 | O 27 | 0.0200 −0.0000 −0.0000 | 1.01 | 4.101 | 11 |
| 80 | O 27 | −0.0028 0.0198 −0.0000 | 4.70 | 24.060 | 11 |
| 81 | O 27 | −0.0008 −0.0060 0.0190 | 3.82 | 18.787 | 11 |
| 82 | O 28 | 0.0200 −0.0000 −0.0000 | 0.85 | 4.611 | 11 |
| 83 | O 28 | −0.0028 0.0198 −0.0000 | 4.31 | 20.980 | 10 |
| 84 | O 28 | −0.0008 −0.0060 0.0190 | 4.30 | 21.688 | 11 |
| 85 | O 29 | 0.0200 −0.0000 −0.0000 | 1.10 | 5.500 | 10 |
| 86 | O 29 | −0.0028 0.0198 −0.0000 | 1.71 | 8.497 | 10 |
| 87 | O 29 | −0.0008 −0.0060 0.0190 | 4.13 | 20.367 | 10 |
| 88 | O 30 | 0.0200 −0.0000 −0.0000 | 5.15 | 26.749 | 11 |
| 89 | O 30 | −0.0028 0.0198 −0.0000 | 2.05 | 10.908 | 10 |
| 90 | O 30 | −0.0008 −0.0060 0.0190 | 1.12 | 5.123 | 11 |
| 91 | O 31 | 0.0200 −0.0000 −0.0000 | 1.26 | 5.427 | 10 |
| 92 | O 31 | −0.0028 0.0198 −0.0000 | 1.40 | 7.187 | 11 |
| 93 | O 31 | −0.0008 −0.0060 0.0190 | 4.41 | 21.639 | 10 |
| 94 | O 32 | 0.0200 −0.0000 −0.0000 | 1.38 | 5.474 | 10 |
| 95 | O 32 | −0.0028 0.0198 −0.0000 | 1.49 | 7.918 | 11 |
| 96 | O 32 | −0.0008 −0.0060 0.0190 | 4.76 | 23.705 | 11 |
| 97 | O 33 | 0.0200 −0.0000 −0.0000 | 1.10 | 5.558 | 10 |
| 98 | O 33 | −0.0028 0.0198 −0.0000 | 1.59 | 7.968 | 11 |
| 99 | O 33 | −0.0008 −0.0060 0.0190 | 4.35 | 22.417 | 11 |
| 100 | O 34 | 0.0200 −0.0000 −0.0000 | 1.00 | 4.800 | 11 |
| 101 | O 34 | −0.0028 0.0198 −0.0000 | 4.45 | 22.288 | 10 |
| 102 | O 34 | −0.0008 −0.0060 0.0190 | 3.47 | 16.724 | 11 |
| 103 | O 35 | 0.0200 −0.0000 −0.0000 | 4.84 | 23.618 | 10 |
| 104 | O 35 | −0.0028 0.0198 −0.0000 | 2.70 | 13.310 | 10 |
| 105 | O 35 | −0.0008 −0.0060 0.0190 | 0.88 | 5.271 | 10 |
| 106 | O 36 | 0.0200 −0.0000 −0.0000 | 0.82 | 4.838 | 11 |
| 107 | O 36 | −0.0028 0.0198 −0.0000 | 4.21 | 20.778 | 10 |
| 108 | O 36 | −0.0008 −0.0060 0.0190 | 3.43 | 17.451 | 11 |
| 109 | Se 37 | 0.0200 −0.0000 −0.0000 | 7.07 | 36.512 | 11 |
| 110 | Se 37 | −0.0028 0.0198 −0.0000 | 7.21 | 36.402 | 10 |
| 111 | Se 37 | −0.0008 −0.0060 0.0190 | 7.81 | 38.335 | 11 |
| 112 | Se 38 | 0.0200 −0.0000 −0.0000 | 7.24 | 35.077 | 10 |
| 113 | Se 38 | −0.0028 0.0198 −0.0000 | 7.42 | 36.953 | 11 |
| 114 | Se 38 | −0.0008 −0.0060 0.0190 | 7.52 | 38.399 | 11 |
| 115 | Se 39 | 0.0200 −0.0000 −0.0000 | 7.49 | 37.597 | 11 |
| 116 | Se 39 | −0.0028 0.0198 −0.0000 | 7.24 | 36.766 | 11 |
| 117 | Se 39 | −0.0008 −0.0060 0.0190 | 7.73 | 38.874 | 11 |
| 118 | Se 40 | 0.0200 −0.0000 −0.0000 | 6.94 | 34.672 | 10 |
| 119 | Se 40 | −0.0028 0.0198 −0.0000 | 7.19 | 34.878 | 10 |
| 120 | Se 40 | −0.0008 −0.0060 0.0190 | 7.41 | 37.074 | 10 |
| 121 | Se 41 | 0.0200 −0.0000 −0.0000 | 7.47 | 38.044 | 11 |
| 122 | Se 41 | −0.0028 0.0198 −0.0000 | 7.14 | 36.484 | 10 |
| 123 | Se 41 | −0.0008 −0.0060 0.0190 | 7.27 | 36.055 | 11 |
| 124 | Se 42 | 0.0200 −0.0000 −0.0000 | 7.13 | 34.919 | 10 |
| 125 | Se 42 | −0.0028 0.0198 −0.0000 | 7.03 | 35.322 | 11 |
| 126 | Se 42 | −0.0008 −0.0060 0.0190 | 7.70 | 38.240 | 11 |
| 127 | Se 43 | 0.0200 −0.0000 −0.0000 | 7.60 | 38.094 | 11 |
| 128 | Se 43 | −0.0028 0.0198 −0.0000 | 7.44 | 38.215 | 10 |
| 129 | Se 43 | −0.0008 −0.0060 0.0190 | 7.68 | 39.018 | 10 |
| 130 | Se 44 | 0.0200 −0.0000 −0.0000 | 7.06 | 35.175 | 11 |
| 131 | Se 44 | −0.0028 0.0198 −0.0000 | 7.20 | 34.777 | 11 |
| 132 | Se 44 | −0.0008 −0.0060 0.0190 | 7.16 | 35.453 | 10 |
| 133 | Se 45 | 0.0200 −0.0000 −0.0000 | 7.34 | 37.755 | 11 |
| 134 | Se 45 | −0.0028 0.0198 −0.0000 | 7.27 | 36.594 | 11 |
| 135 | Se 45 | −0.0008 −0.0060 0.0190 | 7.70 | 37.584 | 11 |
| 136 | Se 46 | 0.0200 −0.0000 −0.0000 | 7.00 | 34.872 | 10 |
| 137 | Se 46 | −0.0028 0.0198 −0.0000 | 7.63 | 36.852 | 11 |
| 138 | Se 46 | −0.0008 −0.0060 0.0190 | 7.45 | 37.448 | 10 |
| 139 | Se 47 | 0.0200 −0.0000 −0.0000 | 7.51 | 37.695 | 11 |
| 140 | Se 47 | −0.0028 0.0198 −0.0000 | 7.54 | 38.660 | 11 |
| 141 | Se 47 | −0.0008 −0.0060 0.0190 | 7.63 | 38.173 | 11 |
| 142 | Se 48 | 0.0200 −0.0000 −0.0000 | 6.60 | 33.663 | 10 |
| 143 | Se 48 | −0.0028 0.0198 −0.0000 | 7.20 | 34.681 | 11 |
| 144 | Se 48 | −0.0008 −0.0060 0.0190 | 7.58 | 37.537 | 11 |
| 145 | Sr 49 | 0.0200 −0.0000 −0.0000 | 0.96 | 4.905 | 10 |
| 146 | Sr 49 | −0.0028 0.0198 −0.0000 | 1.18 | 5.870 | 11 |
| 147 | Sr 49 | −0.0008 −0.0060 0.0190 | 1.20 | 5.995 | 10 |
| 148 | Sr 50 | 0.0200 −0.0000 −0.0000 | 0.92 | 4.733 | 11 |
| 149 | Sr 50 | −0.0028 0.0198 −0.0000 | 1.22 | 5.955 | 10 |
| 150 | Sr 50 | −0.0008 −0.0060 0.0190 | 1.18 | 5.887 | 11 |
| 151 | Sr 51 | 0.0200 −0.0000 −0.0000 | 0.93 | 4.747 | 11 |
| 152 | Sr 51 | −0.0028 0.0198 −0.0000 | 1.16 | 5.740 | 10 |
| 153 | Sr 51 | −0.0008 −0.0060 0.0190 | 1.17 | 5.787 | 10 |
| 154 | Sr 52 | 0.0200 −0.0000 −0.0000 | 0.91 | 4.697 | 11 |
| 155 | Sr 52 | −0.0028 0.0198 −0.0000 | 1.21 | 5.914 | 11 |
| 156 | Sr 52 | −0.0008 −0.0060 0.0190 | 1.20 | 5.968 | 11 |
| 157 | Ba 53 | 0.0200 −0.0000 −0.0000 | 1.12 | 5.610 | 11 |
| 158 | Ba 53 | −0.0028 0.0198 −0.0000 | 1.34 | 6.559 | 10 |
| 159 | Ba 53 | −0.0008 −0.0060 0.0190 | 1.21 | 6.070 | 11 |
| 160 | Ba 54 | 0.0200 −0.0000 −0.0000 | 1.16 | 5.787 | 10 |
| 161 | Ba 54 | −0.0028 0.0198 −0.0000 | 1.16 | 5.865 | 11 |
| 162 | Ba 54 | −0.0008 −0.0060 0.0190 | 1.31 | 6.502 | 10 |
| 163 | Ba 55 | 0.0200 −0.0000 −0.0000 | 1.16 | 5.815 | 11 |
| 164 | Ba 55 | −0.0028 0.0198 −0.0000 | 1.22 | 6.048 | 11 |
| 165 | Ba 55 | −0.0008 −0.0060 0.0190 | 1.26 | 6.346 | 11 |
| 166 | Ba 56 | 0.0200 −0.0000 −0.0000 | 1.08 | 5.530 | 11 |
| 167 | Ba 56 | −0.0028 0.0198 −0.0000 | 1.30 | 6.459 | 11 |
| 168 | Ba 56 | −0.0008 −0.0060 0.0190 | 1.28 | 6.318 | 11 |
| 169 | Ba 57 | 0.0200 −0.0000 −0.0000 | 1.13 | 5.740 | 10 |
| 170 | Ba 57 | −0.0028 0.0198 −0.0000 | 1.23 | 6.052 | 11 |
| 171 | Ba 57 | −0.0008 −0.0060 0.0190 | 1.22 | 6.160 | 11 |
| 172 | Ba 58 | 0.0200 −0.0000 −0.0000 | 1.12 | 5.688 | 11 |
| 173 | Ba 58 | −0.0028 0.0198 −0.0000 | 1.14 | 5.820 | 11 |
| 174 | Ba 58 | −0.0008 −0.0060 0.0190 | 1.25 | 6.223 | 11 |
| 175 | Pb 59 | 0.0200 −0.0000 −0.0000 | 0.83 | 4.206 | 10 |
| 176 | Pb 59 | −0.0028 0.0198 −0.0000 | 0.93 | 4.644 | 11 |
| 177 | Pb 59 | −0.0008 −0.0060 0.0190 | 0.90 | 4.552 | 11 |
| 178 | Pb 60 | 0.0200 −0.0000 −0.0000 | 0.91 | 4.312 | 11 |
| 179 | Pb 60 | −0.0028 0.0198 −0.0000 | 0.84 | 4.458 | 11 |
| 180 | Pb 60 | −0.0008 −0.0060 0.0190 | 0.95 | 4.558 | 11 |
| 181 | O 1 | −0.0200 0.0000 0.0000 | 4.84 | 23.295 | 10 |
| 182 | O 1 | 0.0028 −0.0198 0.0000 | 2.70 | 13.113 | 11 |
| 183 | O 1 | 0.0008 0.0060 −0.0190 | 1.15 | 5.329 | 11 |
| 184 | O 2 | −0.0200 0.0000 0.0000 | 5.02 | 26.441 | 10 |
| 185 | O 2 | 0.0028 −0.0198 0.0000 | 2.37 | 11.981 | 11 |
| 186 | O 2 | 0.0008 0.0060 −0.0190 | 1.26 | 6.013 | 10 |
| 187 | O 3 | −0.0200 0.0000 0.0000 | 0.84 | 4.264 | 11 |
| 188 | O 3 | 0.0028 −0.0198 0.0000 | 4.41 | 22.175 | 11 |
| 189 | O 3 | 0.0008 0.0060 −0.0190 | 4.00 | 20.605 | 11 |
| 190 | O 4 | −0.0200 0.0000 0.0000 | 0.97 | 4.175 | 11 |
| 191 | O 4 | 0.0028 −0.0198 0.0000 | 4.66 | 23.459 | 10 |
| 192 | O 4 | 0.0008 0.0060 −0.0190 | 3.88 | 19.234 | 11 |
| 193 | O 5 | −0.0200 0.0000 0.0000 | 1.09 | 5.394 | 10 |
| 194 | O 5 | 0.0028 −0.0198 0.0000 | 1.50 | 7.118 | 11 |
| 195 | O 5 | 0.0008 0.0060 −0.0190 | 4.37 | 22.149 | 11 |
| 196 | O 6 | −0.0200 0.0000 0.0000 | 5.04 | 24.689 | 10 |
| 197 | O 6 | 0.0028 −0.0198 0.0000 | 2.27 | 11.097 | 11 |
| 198 | O 6 | 0.0008 0.0060 −0.0190 | 1.09 | 5.618 | 11 |
| 199 | O 7 | −0.0200 0.0000 0.0000 | 0.96 | 5.744 | 10 |
| 200 | O 7 | 0.0028 −0.0198 0.0000 | 1.57 | 7.571 | 11 |
| 201 | O 7 | 0.0008 0.0060 −0.0190 | 4.66 | 23.944 | 11 |
| 202 | O 8 | −0.0200 0.0000 0.0000 | 0.97 | 5.257 | 10 |
| 203 | O 8 | 0.0028 −0.0198 0.0000 | 1.60 | 7.697 | 10 |
| 204 | O 8 | 0.0008 0.0060 −0.0190 | 4.37 | 21.670 | 11 |
| 205 | O 9 | −0.0200 0.0000 0.0000 | 1.17 | 5.590 | 10 |
| 206 | O 9 | 0.0028 −0.0198 0.0000 | 1.66 | 8.043 | 11 |
| 207 | O 9 | 0.0008 0.0060 −0.0190 | 4.22 | 20.579 | 10 |
| 208 | O 10 | −0.0200 0.0000 0.0000 | 0.92 | 4.825 | 10 |
| 209 | O 10 | 0.0028 −0.0198 0.0000 | 4.13 | 20.384 | 10 |
| 210 | O 10 | 0.0008 0.0060 −0.0190 | 3.44 | 17.645 | 10 |
| 211 | O 11 | −0.0200 0.0000 0.0000 | 4.97 | 25.530 | 10 |
| 212 | O 11 | 0.0028 −0.0198 0.0000 | 2.37 | 12.015 | 10 |
| 213 | O 11 | 0.0008 0.0060 −0.0190 | 1.27 | 5.536 | 11 |
| 214 | O 12 | −0.0200 0.0000 0.0000 | 1.03 | 4.583 | 11 |
| 215 | O 12 | 0.0028 −0.0198 0.0000 | 4.43 | 22.441 | 10 |
| 216 | O 12 | 0.0008 0.0060 −0.0190 | 3.46 | 16.916 | 10 |
| 217 | O 13 | −0.0200 0.0000 0.0000 | 5.09 | 24.286 | 11 |
| 218 | O 13 | 0.0028 −0.0198 0.0000 | 2.71 | 13.126 | 11 |
| 219 | O 13 | 0.0008 0.0060 −0.0190 | 1.25 | 5.767 | 10 |
| 220 | O 14 | −0.0200 0.0000 0.0000 | 5.20 | 27.229 | 11 |
| 221 | O 14 | 0.0028 −0.0198 0.0000 | 2.27 | 11.646 | 11 |
| 222 | O 14 | 0.0008 0.0060 −0.0190 | 1.17 | 5.793 | 11 |
| 223 | O 15 | −0.0200 0.0000 0.0000 | 0.90 | 4.193 | 10 |
| 224 | O 15 | 0.0028 −0.0198 0.0000 | 4.10 | 20.895 | 10 |
| 225 | O 15 | 0.0008 0.0060 −0.0190 | 3.90 | 19.539 | 11 |
| 226 | O 16 | −0.0200 0.0000 0.0000 | 1.03 | 4.229 | 10 |
| 227 | O 16 | 0.0028 −0.0198 0.0000 | 4.39 | 22.272 | 11 |
| 228 | O 16 | 0.0008 0.0060 −0.0190 | 3.64 | 18.410 | 10 |
| 229 | O 17 | −0.0200 0.0000 0.0000 | 1.14 | 5.270 | 11 |
| 230 | O 17 | 0.0028 −0.0198 0.0000 | 1.78 | 8.553 | 11 |
| 231 | O 17 | 0.0008 0.0060 −0.0190 | 4.13 | 20.998 | 10 |
| 232 | O 18 | −0.0200 0.0000 0.0000 | 4.93 | 24.041 | 11 |
| 233 | O 18 | 0.0028 −0.0198 0.0000 | 2.40 | 12.041 | 11 |
| 234 | O 18 | 0.0008 0.0060 −0.0190 | 1.21 | 5.807 | 11 |
| 235 | O 19 | −0.0200 0.0000 0.0000 | 1.03 | 5.521 | 10 |
| 236 | O 19 | 0.0028 −0.0198 0.0000 | 1.50 | 7.555 | 10 |
| 237 | O 19 | 0.0008 0.0060 −0.0190 | 4.23 | 21.729 | 10 |
| 238 | O 20 | −0.0200 0.0000 0.0000 | 0.96 | 5.480 | 11 |
| 239 | O 20 | 0.0028 −0.0198 0.0000 | 1.67 | 8.046 | 11 |
| 240 | O 20 | 0.0008 0.0060 −0.0190 | 4.06 | 20.056 | 10 |
| 241 | O 21 | −0.0200 0.0000 0.0000 | 1.09 | 5.635 | 11 |
| 242 | O 21 | 0.0028 −0.0198 0.0000 | 1.41 | 7.107 | 11 |
| 243 | O 21 | 0.0008 0.0060 −0.0190 | 4.23 | 20.632 | 10 |
| 244 | O 22 | −0.0200 0.0000 0.0000 | 0.94 | 4.870 | 11 |
| 245 | O 22 | 0.0028 −0.0198 0.0000 | 4.04 | 20.278 | 10 |
| 246 | O 22 | 0.0008 0.0060 −0.0190 | 3.51 | 18.147 | 10 |
| 247 | O 23 | −0.0200 0.0000 0.0000 | 5.22 | 26.895 | 11 |
| 248 | O 23 | 0.0028 −0.0198 0.0000 | 2.59 | 13.165 | 10 |
| 249 | O 23 | 0.0008 0.0060 −0.0190 | 1.26 | 5.749 | 11 |
| 250 | O 24 | −0.0200 0.0000 0.0000 | 1.06 | 4.633 | 10 |
| 251 | O 24 | 0.0028 −0.0198 0.0000 | 4.37 | 22.363 | 11 |
| 252 | O 24 | 0.0008 0.0060 −0.0190 | 3.35 | 16.536 | 11 |
| 253 | O 25 | −0.0200 0.0000 0.0000 | 4.82 | 23.027 | 11 |
| 254 | O 25 | 0.0028 −0.0198 0.0000 | 2.48 | 11.829 | 11 |
| 255 | O 25 | 0.0008 0.0060 −0.0190 | 1.35 | 5.648 | 11 |
| 256 | O 26 | −0.0200 0.0000 0.0000 | 5.10 | 26.514 | 11 |
| 257 | O 26 | 0.0028 −0.0198 0.0000 | 2.24 | 11.379 | 10 |
| 258 | O 26 | 0.0008 0.0060 −0.0190 | 1.05 | 5.143 | 11 |
| 259 | O 27 | −0.0200 0.0000 0.0000 | 0.63 | 4.113 | 10 |
| 260 | O 27 | 0.0028 −0.0198 0.0000 | 4.49 | 21.957 | 10 |
| 261 | O 27 | 0.0008 0.0060 −0.0190 | 3.90 | 19.883 | 11 |
| 262 | O 28 | −0.0200 0.0000 0.0000 | 0.99 | 4.569 | 10 |
| 263 | O 28 | 0.0028 −0.0198 0.0000 | 4.42 | 22.684 | 10 |
| 264 | O 28 | 0.0008 0.0060 −0.0190 | 4.10 | 20.308 | 11 |
| 265 | O 29 | −0.0200 0.0000 0.0000 | 1.08 | 5.415 | 11 |
| 266 | O 29 | 0.0028 −0.0198 0.0000 | 1.66 | 8.281 | 10 |
| 267 | O 29 | 0.0008 0.0060 −0.0190 | 4.32 | 21.918 | 11 |
| 268 | O 30 | −0.0200 0.0000 0.0000 | 5.02 | 24.138 | 11 |
| 269 | O 30 | 0.0028 −0.0198 0.0000 | 2.34 | 11.007 | 11 |
| 270 | O 30 | 0.0008 0.0060 −0.0190 | 0.91 | 5.067 | 11 |
| 271 | O 31 | −0.0200 0.0000 0.0000 | 0.90 | 5.405 | 10 |
| 272 | O 31 | 0.0028 −0.0198 0.0000 | 1.44 | 6.996 | 11 |
| 273 | O 31 | 0.0008 0.0060 −0.0190 | 4.60 | 23.441 | 10 |
| 274 | O 32 | −0.0200 0.0000 0.0000 | 0.84 | 5.588 | 11 |
| 275 | O 32 | 0.0028 −0.0198 0.0000 | 1.73 | 8.125 | 11 |
| 276 | O 32 | 0.0008 0.0060 −0.0190 | 4.37 | 21.994 | 10 |
| 277 | O 33 | −0.0200 0.0000 0.0000 | 1.16 | 5.719 | 10 |
| 278 | O 33 | 0.0028 −0.0198 0.0000 | 1.66 | 8.208 | 10 |
| 279 | O 33 | 0.0008 0.0060 −0.0190 | 4.28 | 20.740 | 10 |
| 280 | O 34 | −0.0200 0.0000 0.0000 | 0.94 | 4.900 | 10 |
| 281 | O 34 | 0.0028 −0.0198 0.0000 | 4.10 | 20.485 | 11 |
| 282 | O 34 | 0.0008 0.0060 −0.0190 | 3.41 | 17.692 | 11 |
| 283 | O 35 | −0.0200 0.0000 0.0000 | 5.11 | 26.122 | 11 |
| 284 | O 35 | 0.0028 −0.0198 0.0000 | 2.64 | 13.296 | 10 |
| 285 | O 35 | 0.0008 0.0060 −0.0190 | 1.23 | 5.285 | 10 |
| 286 | O 36 | −0.0200 0.0000 0.0000 | 1.08 | 4.673 | 11 |
| 287 | O 36 | 0.0028 −0.0198 0.0000 | 4.49 | 22.758 | 11 |
| 288 | O 36 | 0.0008 0.0060 −0.0190 | 3.33 | 16.411 | 10 |
| 289 | Se 37 | −0.0200 0.0000 0.0000 | 6.98 | 33.777 | 10 |
| 290 | Se 37 | 0.0028 −0.0198 0.0000 | 7.01 | 34.692 | 11 |
| 291 | Se 37 | 0.0008 0.0060 −0.0190 | 7.35 | 37.532 | 10 |
| 292 | Se 38 | −0.0200 0.0000 0.0000 | 7.38 | 38.055 | 11 |
| 293 | Se 38 | 0.0028 −0.0198 0.0000 | 7.76 | 38.948 | 10 |
| 294 | Se 38 | 0.0008 0.0060 −0.0190 | 7.90 | 38.740 | 10 |
| 295 | Se 39 | −0.0200 0.0000 0.0000 | 6.96 | 34.731 | 10 |
| 296 | Se 39 | 0.0028 −0.0198 0.0000 | 7.13 | 35.112 | 10 |
| 297 | Se 39 | 0.0008 0.0060 −0.0190 | 7.75 | 38.600 | 11 |
| 298 | Se 40 | −0.0200 0.0000 0.0000 | 7.47 | 37.417 | 10 |
| 299 | Se 40 | 0.0028 −0.0198 0.0000 | 7.09 | 36.528 | 11 |
| 300 | Se 40 | 0.0008 0.0060 −0.0190 | 7.57 | 37.849 | 11 |
| 301 | Se 41 | −0.0200 0.0000 0.0000 | 7.17 | 35.200 | 10 |
| 302 | Se 41 | 0.0028 −0.0198 0.0000 | 7.10 | 34.750 | 11 |
| 303 | Se 41 | 0.0008 0.0060 −0.0190 | 7.01 | 35.378 | 11 |
| 304 | Se 42 | −0.0200 0.0000 0.0000 | 7.40 | 37.817 | 11 |
| 305 | Se 42 | 0.0028 −0.0198 0.0000 | 7.44 | 37.041 | 10 |
| 306 | Se 42 | 0.0008 0.0060 −0.0190 | 7.67 | 38.628 | 11 |
| 307 | Se 43 | −0.0200 0.0000 0.0000 | 7.04 | 35.139 | 10 |
| 308 | Se 43 | 0.0028 −0.0198 0.0000 | 7.51 | 36.509 | 11 |
| 309 | Se 43 | 0.0008 0.0060 −0.0190 | 7.93 | 39.040 | 11 |
| 310 | Se 44 | −0.0200 0.0000 0.0000 | 7.56 | 38.019 | 11 |
| 311 | Se 44 | 0.0028 −0.0198 0.0000 | 7.04 | 36.473 | 10 |
| 312 | Se 44 | 0.0008 0.0060 −0.0190 | 7.14 | 36.083 | 10 |
| 313 | Se 45 | −0.0200 0.0000 0.0000 | 7.20 | 34.974 | 10 |
| 314 | Se 45 | 0.0028 −0.0198 0.0000 | 7.02 | 34.907 | 10 |
| 315 | Se 45 | 0.0008 0.0060 −0.0190 | 7.15 | 36.715 | 10 |
| 316 | Se 46 | −0.0200 0.0000 0.0000 | 7.53 | 37.826 | 11 |
| 317 | Se 46 | 0.0028 −0.0198 0.0000 | 7.52 | 38.898 | 11 |
| 318 | Se 46 | 0.0008 0.0060 −0.0190 | 7.61 | 37.888 | 10 |
| 319 | Se 47 | −0.0200 0.0000 0.0000 | 6.98 | 34.786 | 10 |
| 320 | Se 47 | 0.0028 −0.0198 0.0000 | 7.54 | 36.759 | 10 |
| 321 | Se 47 | 0.0008 0.0060 −0.0190 | 7.58 | 37.923 | 11 |
| 322 | Se 48 | −0.0200 0.0000 0.0000 | 7.40 | 36.384 | 11 |
| 323 | Se 48 | 0.0028 −0.0198 0.0000 | 7.01 | 36.370 | 11 |
| 324 | Se 48 | 0.0008 0.0060 −0.0190 | 7.57 | 38.241 | 11 |
| 325 | Sr 49 | −0.0200 0.0000 0.0000 | 1.02 | 4.997 | 10 |
| 326 | Sr 49 | 0.0028 −0.0198 0.0000 | 1.17 | 5.892 | 10 |
| 327 | Sr 49 | 0.0008 0.0060 −0.0190 | 1.18 | 5.951 | 11 |
| 328 | Sr 50 | −0.0200 0.0000 0.0000 | 0.96 | 4.682 | 11 |
| 329 | Sr 50 | 0.0028 −0.0198 0.0000 | 1.14 | 5.898 | 10 |
| 330 | Sr 50 | 0.0008 0.0060 −0.0190 | 1.18 | 5.916 | 11 |
| 331 | Sr 51 | −0.0200 0.0000 0.0000 | 0.99 | 4.830 | 10 |
| 332 | Sr 51 | 0.0028 −0.0198 0.0000 | 1.15 | 5.792 | 10 |
| 333 | Sr 51 | 0.0008 0.0060 −0.0190 | 1.13 | 5.744 | 11 |
| 334 | Sr 52 | −0.0200 0.0000 0.0000 | 0.95 | 4.635 | 10 |
| 335 | Sr 52 | 0.0028 −0.0198 0.0000 | 1.15 | 5.897 | 11 |
| 336 | Sr 52 | 0.0008 0.0060 −0.0190 | 1.19 | 6.010 | 10 |
| 337 | Ba 53 | −0.0200 0.0000 0.0000 | 1.12 | 5.596 | 10 |
| 338 | Ba 53 | 0.0028 −0.0198 0.0000 | 1.29 | 6.560 | 10 |
| 339 | Ba 53 | 0.0008 0.0060 −0.0190 | 1.22 | 6.108 | 11 |
| 340 | Ba 54 | −0.0200 0.0000 0.0000 | 1.17 | 5.823 | 10 |
| 341 | Ba 54 | 0.0028 −0.0198 0.0000 | 1.18 | 5.872 | 11 |
| 342 | Ba 54 | 0.0008 0.0060 −0.0190 | 1.28 | 6.456 | 10 |
| 343 | Ba 55 | −0.0200 0.0000 0.0000 | 1.15 | 5.751 | 11 |
| 344 | Ba 55 | 0.0028 −0.0198 0.0000 | 1.19 | 6.041 | 11 |
| 345 | Ba 55 | 0.0008 0.0060 −0.0190 | 1.28 | 6.397 | 10 |
| 346 | Ba 56 | −0.0200 0.0000 0.0000 | 1.13 | 5.539 | 10 |
| 347 | Ba 56 | 0.0028 −0.0198 0.0000 | 1.28 | 6.467 | 10 |
| 348 | Ba 56 | 0.0008 0.0060 −0.0190 | 1.25 | 6.345 | 11 |
| 349 | Ba 57 | −0.0200 0.0000 0.0000 | 1.15 | 5.676 | 10 |
| 350 | Ba 57 | 0.0028 −0.0198 0.0000 | 1.18 | 6.032 | 10 |
| 351 | Ba 57 | 0.0008 0.0060 −0.0190 | 1.23 | 6.109 | 10 |
| 352 | Ba 58 | −0.0200 0.0000 0.0000 | 1.16 | 5.742 | 11 |
| 353 | Ba 58 | 0.0028 −0.0198 0.0000 | 1.18 | 5.829 | 11 |
| 354 | Ba 58 | 0.0008 0.0060 −0.0190 | 1.23 | 6.219 | 10 |
| 355 | Pb 59 | −0.0200 0.0000 0.0000 | 0.82 | 4.021 | 10 |
| 356 | Pb 59 | 0.0028 −0.0198 0.0000 | 0.89 | 4.484 | 11 |
| 357 | Pb 59 | 0.0008 0.0060 −0.0190 | 0.95 | 4.648 | 11 |
| 358 | Pb 60 | −0.0200 0.0000 0.0000 | 0.82 | 4.335 | 11 |
| 359 | Pb 60 | 0.0028 −0.0198 0.0000 | 0.95 | 4.558 | 10 |
| 360 | Pb 60 | 0.0008 0.0060 −0.0190 | 0.86 | 4.478 | 11 |

## The run that the report quotes

```
DAV:   4    -0.848326768756E+03    0.23149E-01   -0.96309E-02  7424   0.140E+00    0.689E-01
DAV:   5    -0.848325773673E+03    0.99508E-03   -0.48876E-02  7944   0.819E-01    0.255E-01
DAV:   6    -0.848325500806E+03    0.27287E-03   -0.31596E-03  7336   0.328E-01    0.154E-01
DAV:   7    -0.848325635027E+03   -0.13422E-03   -0.19549E-03  7992   0.173E-01    0.101E-01
DAV:   8    -0.848325570496E+03    0.64531E-04   -0.27153E-04  7016   0.109E-01    0.221E-02
DAV:   9    -0.848325583995E+03   -0.13499E-04   -0.13646E-04  7256   0.361E-02    0.142E-02
DAV:  10    -0.848325582259E+03    0.17366E-05   -0.65517E-06  4192   0.186E-02
   1 F= -.84832558E+03 E0= -.84832558E+03  d E =-.482344E-51
```

```
  FREE ENERGIE OF THE ION-ELECTRON SYSTEM (eV)
  ---------------------------------------------------
  free  energy   TOTEN  =      -848.32558226 eV

  energy  without entropy=     -848.32558226  energy(sigma->0) =     -848.32558226
 POSITION                                       TOTAL-FORCE (eV/Angst)
 -----------------------------------------------------------------------------------
      1.89472      3.62300      3.68222         0.007516      0.006648      0.004486
      1.26462      6.15230     10.25461        -0.013611     -0.000155     -0.002135
      4.43562      5.46900      2.82901        -0.057351     -0.473272      0.187516
      6.80981      3.41249      2.40494         0.002123      0.014110     -0.001272
      1.52653      0.07236      1.33550        -0.000265      0.004096      0.001004
      2.91217      7.50138      2.07658         0.171857     -0.119024     -0.001432
     -1.00507      6.43056      3.21252        -0.010433     -0.008894     -0.000386
      3.58805      2.47598      2.04453        -0.002091      0.013489     -0.002173
      4.58778      6.37967      0.36027        -0.006619     -0.140484     -0.147537
      5.27727      9.64462      0.92658         0.003697      0.009164     -0.008188
      0.68039      5.31460      1.54818        -0.008340     -0.005984      0.006237
     -0.69689      7.43306      0.78482         0.004514     -0.005836      0.000248
      5.44361      1.19686      0.17351         0.002981      0.010547      0.005535
      4.78162      3.77172      6.71779        -0.005497     -0.002060     -0.003354
      7.39073     -0.25310      9.91139         0.002383     -0.005688      0.001222
      1.37011     -2.39819      9.41495         0.008655      0.005181     -0.005506
      3.06195      4.96878      8.33702         0.005401      0.001251     -0.002651
      5.96262      1.79303      9.10615        -0.000631     -0.001125      0.004482
      2.09905      0.68359     10.28737        -0.001935     -0.002067      0.001591
      5.12492      7.27106      9.07931        -0.006883      0.002585     -0.006068
      7.65651      0.65876      7.42227        -0.002210      0.002591      0.002534
     -0.32891      3.89994      8.00562        -0.002425     -0.005031     -0.006263
      3.73614     -0.45664      8.59282        -0.003469     -0.000553      0.006447
      2.36945      1.68019      7.85867         0.006620     -0.000744     -0.000186
      6.97360      6.00038      7.18246         0.004384      0.002874      0.011874
     -0.36592      1.36436      3.22255        -0.007847      0.003202     -0.000554
      0.92719      7.85818      6.31339        -0.010072     -0.002465      0.000280
      3.32606      5.77448      5.82218         0.007812     -0.000820     -0.008464
      6.61598      2.52651      4.87586        -0.000157      0.001124     -0.000995
      0.90184     -0.66333      5.59045         0.002873      0.008277     -0.000435
      5.62552     -1.77201      6.75193        -0.007154     -0.000004      0.003710
      0.02745      4.87310      5.57553        -0.017353      0.004126     -0.005115
      1.04550      8.79355      3.86298        -0.002386      0.005390      0.011269
      3.22723      1.47436      4.46560        -0.000831      0.003166     -0.006792
      5.75866      7.68894      5.04099         0.001985     -0.007678      0.009256
      5.93517     -0.73319      4.33738         0.007803      0.002873      0.007785
     -0.91402      5.93989      1.58624         0.017701      0.015403     -0.009877
      4.51685      6.90860      1.97416        -0.122866      0.771606     -0.030926
     -0.33307      6.75528     10.29587        -0.001136     -0.000449      0.003210
      3.47030      2.96866      3.67135        -0.000196     -0.027648      0.008291
      2.15721      0.17780      8.65020         0.001407      0.003983     -0.006163
      7.55732      1.19050      9.03671         0.000837      0.003647     -0.001937
      3.18306      4.36309      6.74725        -0.006895      0.003434      0.012874
      7.02244      0.55972      0.14511         0.007004     -0.023112      0.005786
      4.18654      8.34311      5.09816        -0.001034      0.006157     -0.025463
      2.49815     -1.24835      5.49543         0.005256     -0.010265     -0.005815
      6.71134      1.95842      3.26954        -0.002935     -0.004971      0.003366
     -0.10006      5.38539      7.19221         0.012782     -0.007996     -0.002592
      1.55639      6.18733      3.94766        -0.006603      0.017940     -0.005839
      2.52416      7.56946      8.38296         0.001558     -0.000287      0.002111
      5.13717      3.75902      0.40488         0.008217     -0.030337     -0.025418
      6.09625      5.12514      4.81841         0.017816     -0.004068      0.020998
      1.50165      3.43356     10.09431         0.000787      0.010671      0.012126
      4.15595     -0.29328      2.19954         0.011441     -0.029417     -0.003856
      5.03447      1.01602      6.58087         0.000440     -0.004829     -0.000651
      5.70569      4.52843      9.23975         0.001208      0.006439      0.003588
     -1.59289      9.20195      3.05018        -0.011611     -0.009522     -0.006890
      0.59309      2.11013      5.72086         0.000235     -0.001787      0.001014
      1.01906      2.81008      1.31362        -0.002946     -0.005278     -0.002845
      8.15233     -2.07455      7.47615        -0.003507      0.001876     -0.001063
 -----------------------------------------------------------------------------------
    total drift:                                0.002780     -0.000005      0.004710
```

Further known sources of error: the phonons' missing dipole–dipole term.
